# Excerpts of the magnetic runs: Hg3Bi5Cl28 (part 2 of 2)

These runs are our DFT code's, and start from VASP's structure. Unless another functional is named they are based on r²SCAN, with a Hubbard U where the polymorph has one.

The nominal charges in Hg3Bi5Cl28 are Hg +1, Bi +5 and Cl -1.

The order that is called the lowest from here on, polymorph S489
uu in 100/010/001
It lies 0.003 meV a primitive cell above uudd in 100/011/002, and is taken because a near-tie goes to the earlier supercell in a fixed list, and to parallel spins.

Heisenberg fit, E = −Σ J s·s′ over pairs of unit spins within 11.0 Å, polymorph S489: 19 orders, rms energy 0.022 meV, rms miss of an order that is left out 0.002 meV
pair   distance (Å)  pairs a cell  J (meV)         error (meV)
Cl–Cl  2.64–2.64     1             not determined
Cl–Cl  7.71–7.71     1             0.012           0.003
Cl–Cl  10.08–10.08   1             -0.001          0.000
Cl–Cl  10.27–10.27   1             not determined
Cl–Cl  10.31–10.31   2             not determined
Cl–Cl  10.35–10.35   1             not determined
Cl–Cl  10.72–10.72   2             -0.000          0.001
Cl–Cl  10.82–10.82   2             0.001           0.001
in S489, S61 and S862 both atoms of each Cl₂⁻ radical count as spins here, though they always end parallel. So each J is only a share of the coupling between two radicals, and an anisotropy a spin is half a radical's

Our DFT code, HSE06, polymorph S489, the lowest order, run in supercell 100/010/002
Crystal: 72 atoms, lattice volume = 2104.831 Å³
Magnetization: 2.0000 μB (332.0000 up, 330.0000 down)
Absolute magnetization: 2.2775 μB (∫|ρ↑−ρ↓|, with the PAW one-centre terms)
E sigma→0 (E₀):  -267436.849852 eV

Our DFT code, HSE06, polymorph S489, a rival (uudd in 100/010/002), run in supercell 100/010/002
Crystal: 72 atoms, lattice volume = 2104.831 Å³
Magnetization: 0.0000 μB (331.0000 up, 331.0000 down)
Absolute magnetization: 2.2771 μB (∫|ρ↑−ρ↓|, with the PAW one-centre terms)
E sigma→0 (E₀):  -267436.849849 eV

That rival above the lowest order, polymorph S489. It is the closest among the orders that fit one supercell with the lowest, kept their moments before the hybrid and differ from it in the fitted pairs' alignments. The hybrid's difference is rounded to a hundredth of a meV
functional  meV a primitive cell
r²SCAN      0.003
HSE06       0.000
other orders that lie below that rival in r²SCAN and weren't run in HSE06: 7, the nearest within 0.000 meV of the lowest

No Monte Carlo for polymorph S489, as the fit doesn't determine the couplings: the orders' rms energy is under a tenth of a meV
range of the orders' energies, a spin, over k_B (K): 0.209

The lowest order after its own relaxation in r²SCAN+D4, polymorph S489
state         atoms  volume (Å³ an atom)  space group  E (eV)         gap (eV)  moments (μB)
lowest order  36     29.234               P1           -133909.50145  0.84      Cl |m| 0.00 to 0.45



Our DFT code, the lowest of the runs with spin–orbit coupling, polymorph S489. Fully relativistic potentials give this energy a zero of its own
Magnetization: |M| = 0.9999 μB,  M = (+0.1850, +0.1483, +0.9714) μB
E sigma→0 (E₀):  -133651.329513 eV

Our DFT code, high-frequency dielectric tensor by linear response in HSE06, polymorph S489, and the hybrid's share of exact exchange
  3.599    0.068   -0.085
  0.068    3.616   -0.427
 -0.085   -0.427    3.378
3 / trace = 3 / 10.592 = 0.283
Our DFT code warned that the k-mesh looks too coarse for this response.

On the structure relaxed in r2SCAN+EpsX+D4, polymorph S489 (36 atoms, P1, 29.313 Å³ an atom). The gaps are between the points of a coarse k-mesh, and so are upper limits
method and order              E (eV)         gap (eV)  net moment (μB)  moments (μB)
r2SCAN+EpsX+D4, lowest order  -133880.0115   3.573     1.0              Cl |m| 0.00 to 0.43
HSE06+D4, lowest order        -133725.87691  2.233     1.0              Cl |m| 0.00 to 0.42

The lowest order's own cell after that relaxation, and its moments over 0.3 μB, polymorph S489
a = -10.2310  -0.0197  -0.0411  (Å; length 10.231)
b =  -4.5000  -0.5835 -10.0731  (Å; length 11.048)
c =  -2.6650 -10.2593   0.0583  (Å; length 10.600)
element  fractional position   moment (μB)
Cl       0.2391 0.4730 0.6878  +0.42
Cl       0.5019 0.4324 0.6985  +0.43

Starting structure, polymorph S60, as r²SCAN+rVV10 relaxed it
atoms  volume (Å³ an atom)
36     27.736

The state that goes on, after relaxation of the cell and atoms in r²SCAN+D4, polymorph S60
state    atoms  volume (Å³ an atom)  space group  E (eV)        gap (eV)  moments (μB)
start 1  36     28.741               P1           -133909.6269  1.268     Cl |m| 0.00 to 0.53

The primitive cell to which the supercells and wavevectors below refer, and its spins, polymorph S60
a =   8.0922   0.0568  -0.0295  (Å; length 8.092)
b =   4.0402   9.1810   0.0259  (Å; length 10.031)
c =   0.2730   4.1118  13.9869  (Å; length 14.581)
element  fractional position   moment (μB)
Cl       0.9620 0.8477 0.0924  +0.53

Collinear spin orders in r²SCAN, polymorph S60: the lowest 3 of 3, each against parallel spins in its own supercell (rows of the matrix on the primitive cell)
supercell    spins  above parallel (meV a primitive cell)  gap (eV)
100/011/002  ud     0.002                                  1.29
101/011/002  ud     0.113                                  1.28
101/010/002  ud     0.116                                  1.27

The order that is called the lowest from here on, polymorph S60
uu in 100/011/002

Heisenberg fit, E = −Σ J s·s′ over pairs of unit spins within 13.7 Å, polymorph S60: 3 orders, rms energy 0.094 meV, rms miss of an order that is left out 0.014 meV
pair   distance (Å)  pairs a cell  J (meV)  error (meV)
Cl–Cl  8.09–8.09     1             0.057    0.003
Cl–Cl  9.98–9.98     1             0.001    0.003
Cl–Cl  10.03–10.03   1             -0.000   0.003

Our DFT code, HSE06, polymorph S60, the lowest order, run in supercell 100/011/002
Crystal: 72 atoms, lattice volume = 2069.324 Å³
Magnetization: 2.0000 μB (332.0000 up, 330.0000 down)
Absolute magnetization: 2.2445 μB (∫|ρ↑−ρ↓|, with the PAW one-centre terms)
E sigma→0 (E₀):  -267436.750393 eV

Our DFT code, HSE06, polymorph S60, a rival (ud in 100/011/002), run in supercell 100/011/002
Crystal: 72 atoms, lattice volume = 2069.324 Å³
Magnetization: 0.0000 μB (331.0000 up, 331.0000 down)
Absolute magnetization: 2.2443 μB (∫|ρ↑−ρ↓|, with the PAW one-centre terms)
E sigma→0 (E₀):  -267436.750393 eV

That rival above the lowest order, polymorph S60. It is the closest among the orders that fit one supercell with the lowest, kept their moments before the hybrid and differ from it in the fitted pairs' alignments. The hybrid's difference is rounded to a hundredth of a meV
functional  meV a primitive cell
r²SCAN      0.002
HSE06       0.000

No Monte Carlo for polymorph S60, as the fit doesn't determine the couplings: it has under four orders
range of the orders' energies, a spin, over k_B (K): 1.35

The lowest order after its own relaxation in r²SCAN+D4, polymorph S60. A supercell has its own k-mesh, so this energy doesn't compare with the primitive cell's
state         atoms  volume (Å³ an atom)  space group  E (eV)         gap (eV)  moments (μB)
lowest order  72     28.741               P1           -267819.25651  1.289     Cl |m| 0.00 to 0.53



Our DFT code, the lowest of the runs with spin–orbit coupling, polymorph S60. Fully relativistic potentials give this energy a zero of its own
Magnetization: |M| = 1.9982 μB,  M = (-0.6816, -1.8408, +0.3735) μB
E sigma→0 (E₀):  -267302.743882 eV

Our DFT code, high-frequency dielectric tensor by linear response in HSE06, polymorph S60, and the hybrid's share of exact exchange
  4.129   -0.031    0.059
 -0.031    3.362    0.137
  0.059    0.137    3.132
3 / trace = 3 / 10.624 = 0.282
Our DFT code warned that the k-mesh looks too coarse for this response.

On the structure relaxed in r2SCAN+EpsX+D4, polymorph S60 (72 atoms, P1, 28.814 Å³ an atom). The gaps are between the points of a coarse k-mesh, and so are upper limits
method and order              E (eV)         gap (eV)  net moment (μB)  moments (μB)
r2SCAN+EpsX+D4, lowest order  -267760.43947  3.815     2.0              Cl |m| 0.00 to 0.59
HSE06+D4, lowest order        -267451.92923  2.399     2.0              Cl |m| 0.00 to 0.56

The lowest order's own cell after that relaxation, and its moments over 0.3 μB, polymorph S60
a =  -8.2297  -0.0550   0.0431  (Å; length 8.230)
b =   3.8541   5.1039 -13.7433  (Å; length 15.159)
c =   0.0168 -18.3509  -0.0498  (Å; length 18.351)
element  fractional position   moment (μB)
Cl       0.0680 0.9091 0.0309  +0.59
Cl       0.5680 0.9091 0.5310  +0.59

Starting structure, polymorph S61, as r²SCAN+rVV10 relaxed it
atoms  volume (Å³ an atom)
36     28.076

The state that goes on, after relaxation of the cell and atoms in r²SCAN+D4, polymorph S61
state    atoms  volume (Å³ an atom)  space group  E (eV)         gap (eV)  moments (μB)
start 1  36     28.916               P1           -133909.60909  1.069     Cl |m| 0.00 to 0.44

The primitive cell to which the supercells and wavevectors below refer, and its spins, polymorph S61
a =   8.1614  -0.0973  -0.0545  (Å; length 8.162)
b =   3.9117   8.1222   0.0247  (Å; length 9.015)
c =   3.0712   3.0857  15.6132  (Å; length 16.209)
element  fractional position   moment (μB)
Cl       0.9482 0.7404 0.0381  +0.38
Cl       0.0437 0.8644 0.1437  +0.44

Collinear spin orders in r²SCAN, polymorph S61: the lowest 11 of 11, each against parallel spins in its own supercell (rows of the matrix on the primitive cell)
supercell    spins  above parallel (meV a primitive cell)  gap (eV)
100/010/002  uuuu   0.000                                  1.07
100/010/001  dd     0.000                                  1.08
100/011/002  dduu   0.028                                  1.09
100/011/002  uudd   0.028                                  1.09
100/011/002  uudd   0.028                                  1.09
101/010/002  duud   0.036                                  1.08
101/010/002  duud   0.036                                  1.08
101/010/002  uddu   0.036                                  1.08
101/011/002  duud   0.043                                  1.08
101/011/002  duud   0.043                                  1.08
101/011/002  uddu   0.043                                  1.08

The order that is called the lowest from here on, polymorph S61
uu in 100/010/001

Heisenberg fit, E = −Σ J s·s′ over pairs of unit spins within 13.5 Å, polymorph S61: 9 orders, rms energy 0.036 meV, rms miss of an order that is left out 0.000 meV
pair   distance (Å)  pairs a cell  J (meV)         error (meV)
Cl–Cl  2.64–2.64     1             not determined
Cl–Cl  6.94–6.94     1             0.009           0.007
Cl–Cl  7.36–7.37     1             0.007           0.004
Cl–Cl  8.16–8.16     2             not determined
Cl–Cl  9.02–9.02     2             not determined
Cl–Cl  9.17–9.17     1             not determined
Cl–Cl  9.25–9.25     2             0.002           0.001
Cl–Cl  9.96–9.96     1             not determined
Cl–Cl  10.06–10.06   1             not determined
Cl–Cl  11.06–11.06   1             not determined
Cl–Cl  12.56–12.56   1             not determined
some of these starts ended in one order and so predict each other, which makes this miss far too small

Our DFT code, HSE06, polymorph S61, the lowest order, run in supercell 100/011/002
Crystal: 72 atoms, lattice volume = 2081.980 Å³
Magnetization: 2.0000 μB (332.0000 up, 330.0000 down)
Absolute magnetization: 2.2779 μB (∫|ρ↑−ρ↓|, with the PAW one-centre terms)
E sigma→0 (E₀):  -267436.713068 eV

Our DFT code, HSE06, polymorph S61, a rival (dduu in 100/011/002), run in supercell 100/011/002
Crystal: 72 atoms, lattice volume = 2081.980 Å³
Magnetization: 0.0000 μB (331.0000 up, 331.0000 down)
Absolute magnetization: 2.2795 μB (∫|ρ↑−ρ↓|, with the PAW one-centre terms)
E sigma→0 (E₀):  -267436.713040 eV

That rival above the lowest order, polymorph S61. It is the closest among the orders that fit one supercell with the lowest, kept their moments before the hybrid and differ from it in the fitted pairs' alignments. The hybrid's difference is rounded to a hundredth of a meV
functional  meV a primitive cell
r²SCAN      0.028
HSE06       0.010
other orders that lie below that rival in r²SCAN and weren't run in HSE06: 2, the nearest within 0.000 meV of the lowest

No Monte Carlo for polymorph S61, as the fit doesn't determine the couplings: the orders' rms energy is under a tenth of a meV
range of the orders' energies, a spin, over k_B (K): 0.248

The lowest order after its own relaxation in r²SCAN+D4, polymorph S61
state         atoms  volume (Å³ an atom)  space group  E (eV)         gap (eV)  moments (μB)
lowest order  36     28.916               P1           -133909.60909  1.069     Cl |m| 0.00 to 0.44



Our DFT code, the lowest of the runs with spin–orbit coupling, polymorph S61. Fully relativistic potentials give this energy a zero of its own
Magnetization: |M| = 0.9992 μB,  M = (-0.4311, -0.3624, +0.8254) μB
E sigma→0 (E₀):  -133651.395168 eV

Our DFT code, high-frequency dielectric tensor by linear response in HSE06, polymorph S61, and the hybrid's share of exact exchange
  3.578    0.148    0.080
  0.148    3.417    0.090
  0.080    0.090    3.514
3 / trace = 3 / 10.509 = 0.285
Our DFT code warned that the k-mesh looks too coarse for this response.

On the structure relaxed in r2SCAN+EpsX+D4, polymorph S61 (36 atoms, P1, 29.122 Å³ an atom). The gaps are between the points of a coarse k-mesh, and so are upper limits
method and order              E (eV)         gap (eV)  net moment (μB)  moments (μB)
r2SCAN+EpsX+D4, lowest order  -133879.87878  3.66      1.0              Cl |m| 0.00 to 0.50
HSE06+D4, lowest order        -133725.92892  2.288     1.0              Cl |m| 0.00 to 0.48

The lowest order's own cell after that relaxation, and its moments over 0.3 μB, polymorph S61
a =   8.3047  -0.0112   0.0034  (Å; length 8.305)
b =   4.0665   8.1432   0.0304  (Å; length 9.102)
c =   3.2675   3.0689  15.5044  (Å; length 16.139)
element  fractional position   moment (μB)
Cl       0.9644 0.7462 0.0433  +0.36
Cl       0.0551 0.8576 0.1493  +0.50

Starting structure, polymorph S72, as r²SCAN+rVV10 relaxed it
atoms  volume (Å³ an atom)
36     28.120

The state that goes on, after relaxation of the cell and atoms in r²SCAN+D4, polymorph S72
state    atoms  volume (Å³ an atom)  space group  E (eV)         gap (eV)  moments (μB)
start 1  36     29.07                P1           -133909.67498  0.394     Cl |m| 0.00 to 0.22

The lowest order after its own relaxation in r²SCAN+D4, polymorph S72
state         atoms  volume (Å³ an atom)  space group  E (eV)         gap (eV)  moments (μB)
lowest order  36     29.07                P1           -133909.67498  0.394     Cl |m| 0.00 to 0.22



Our DFT code, the lowest of the runs with spin–orbit coupling, polymorph S72. Fully relativistic potentials give this energy a zero of its own
Magnetization: |M| = 0.9989 μB,  M = (-0.3599, +0.8865, -0.2873) μB
E sigma→0 (E₀):  -133651.445839 eV

Our DFT code, high-frequency dielectric tensor by linear response in HSE06, polymorph S72, and the hybrid's share of exact exchange
  4.024   -0.071   -0.133
 -0.071    3.458   -0.031
 -0.133   -0.031    3.236
3 / trace = 3 / 10.718 = 0.28
Our DFT code warned that the k-mesh looks too coarse for this response.

On the structure relaxed in r2SCAN+EpsX+D4, polymorph S72 (36 atoms, P1, 29.38 Å³ an atom). The gaps are between the points of a coarse k-mesh, and so are upper limits
method and order              E (eV)         gap (eV)  net moment (μB)  moments (μB)
r2SCAN+EpsX+D4, lowest order  -133880.39166  2.283     1.0              Cl |m| 0.00 to 0.27 Bi +0.00,-0.00,+0.11,+0.00,+0.00
HSE06+D4, lowest order        -133725.99424  1.138     1.0              Cl |m| 0.00 to 0.26 Bi +0.00,-0.00,+0.11,+0.00,+0.00

Starting structure, polymorph S862, as r²SCAN+rVV10 relaxed it
atoms  volume (Å³ an atom)
36     28.702

The state that goes on, after relaxation of the cell and atoms in r²SCAN+D4, polymorph S862
state    atoms  volume (Å³ an atom)  space group  E (eV)        gap (eV)  moments (μB)
start 1  36     29.551               P1           -133909.5184  0.959     Cl |m| 0.00 to 0.49

The primitive cell to which the supercells and wavevectors below refer, and its spins, polymorph S862
a =  10.3337   0.0041  -0.0544  (Å; length 10.334)
b =   4.1746   9.7053   0.0245  (Å; length 10.565)
c =   3.7395   1.6841  10.5977  (Å; length 11.364)
element  fractional position   moment (μB)
Cl       0.8933 0.2577 0.8596  +0.49
Cl       0.8963 0.0198 0.0093  +0.31

Collinear spin orders in r²SCAN, polymorph S862: the lowest 14 of 19, each against parallel spins in its own supercell (rows of the matrix on the primitive cell)
supercell    spins  above parallel (meV a primitive cell)  gap (eV)
100/010/001  uu     0.000                                  0.96
100/010/002  uuuu   0.000                                  0.96
101/010/002  uuuu   0.000                                  0.96
100/011/002  uuuu   0.000                                  0.96
101/011/002  uuuu   0.000                                  0.96
100/010/002  uddu   0.004                                  0.97
100/010/002  uddu   0.004                                  0.97
110/020/001  uudd   0.010                                  0.96
110/020/001  uudd   0.010                                  0.96
101/011/002  uddu   0.021                                  0.96
101/011/002  uddu   0.021                                  0.96
200/010/001  uudd   0.026                                  0.97
200/010/001  uudd   0.026                                  0.97
100/020/001  uudd   0.044                                  0.97

The order that is called the lowest from here on, polymorph S862
uu in 100/010/001

Heisenberg fit, E = −Σ J s·s′ over pairs of unit spins within 11.25 Å, polymorph S862: 14 orders, rms energy 0.034 meV, rms miss of an order that is left out 0.007 meV
pair   distance (Å)  pairs a cell  J (meV)         error (meV)
Cl–Cl  2.63–2.63     1             not determined
Cl–Cl  8.68–8.68     1             not determined
Cl–Cl  10.21–10.21   1             0.015           0.001
Cl–Cl  10.25–10.25   1             not determined
Cl–Cl  10.33–10.33   2             0.000           0.005
Cl–Cl  10.56–10.57   2             0.001           0.006
Cl–Cl  10.60–10.60   1             0.005           0.001
Cl–Cl  10.79–10.79   1             0.001           0.001
Cl–Cl  11.05–11.05   1             not determined
some of these starts ended in one order and so predict each other, which makes this miss far too small

Our DFT code, HSE06, polymorph S862, the lowest order, run in supercell 100/010/002
Crystal: 72 atoms, lattice volume = 2127.676 Å³
Magnetization: 2.0000 μB (332.0000 up, 330.0000 down)
Absolute magnetization: 2.2723 μB (∫|ρ↑−ρ↓|, with the PAW one-centre terms)
E sigma→0 (E₀):  -267436.932798 eV

Our DFT code, HSE06, polymorph S862, a rival (uddu in 100/010/002), run in supercell 100/010/002
Crystal: 72 atoms, lattice volume = 2127.676 Å³
Magnetization: 0.0000 μB (331.0000 up, 331.0000 down)
Absolute magnetization: 2.2723 μB (∫|ρ↑−ρ↓|, with the PAW one-centre terms)
E sigma→0 (E₀):  -267436.932786 eV

That rival above the lowest order, polymorph S862. It is the closest among the orders that fit one supercell with the lowest, kept their moments before the hybrid and differ from it in the fitted pairs' alignments. The hybrid's difference is rounded to a hundredth of a meV
functional  meV a primitive cell
r²SCAN      0.004
HSE06       0.010
other orders that lie below that rival in r²SCAN and weren't run in HSE06: 5, the nearest within 0.000 meV of the lowest

No Monte Carlo for polymorph S862, as the fit doesn't determine the couplings: the orders' rms energy is under a tenth of a meV
range of the orders' energies, a spin, over k_B (K): 0.301

The lowest order after its own relaxation in r²SCAN+D4, polymorph S862
state         atoms  volume (Å³ an atom)  space group  E (eV)        gap (eV)  moments (μB)
lowest order  36     29.551               P1           -133909.5184  0.959     Cl |m| 0.00 to 0.49



Our DFT code, the lowest of the runs with spin–orbit coupling, polymorph S862. Fully relativistic potentials give this energy a zero of its own
Magnetization: |M| = 0.9982 μB,  M = (+0.9909, -0.0335, +0.1158) μB
E sigma→0 (E₀):  -133651.316055 eV

Our DFT code, high-frequency dielectric tensor by linear response in HSE06, polymorph S862, and the hybrid's share of exact exchange
  3.702    0.035    0.311
  0.035    3.400   -0.157
  0.311   -0.157    3.462
3 / trace = 3 / 10.564 = 0.284
Our DFT code warned that the k-mesh looks too coarse for this response.

On the structure relaxed in r2SCAN+EpsX+D4, polymorph S862 (36 atoms, P1, 29.73 Å³ an atom). The gaps are between the points of a coarse k-mesh, and so are upper limits
method and order              E (eV)         gap (eV)  net moment (μB)  moments (μB)
r2SCAN+EpsX+D4, lowest order  -133879.82714  3.744     1.0              Cl |m| 0.00 to 0.54
HSE06+D4, lowest order        -133725.86709  2.364     1.0              Cl |m| 0.00 to 0.51

The lowest order's own cell after that relaxation, and its moments over 0.3 μB, polymorph S862
a =  10.4732  -0.2436   0.0182  (Å; length 10.476)
b =   3.9991   9.4098   0.0909  (Å; length 10.225)
c =   3.8251   1.6005  10.7756  (Å; length 11.546)
element  fractional position   moment (μB)
Cl       0.8923 0.2600 0.8817  +0.54

Starting structure, polymorph S94 (state S64), as r²SCAN+rVV10 relaxed it
atoms  volume (Å³ an atom)
36     27.556

The state that goes on, after relaxation of the cell and atoms in r²SCAN+D4, polymorph S94
state    atoms  volume (Å³ an atom)  space group  E (eV)         gap (eV)  moments (μB)
start 1  36     28.527               P1           -133909.65198  0.658     Cl |m| 0.00 to 0.50

The primitive cell to which the supercells and wavevectors below refer, and its spins, polymorph S94
a =   8.1252   0.0315   0.0513  (Å; length 8.125)
b =   3.8588   8.9539   0.0254  (Å; length 9.750)
c =   1.1574   3.7487  14.1475  (Å; length 14.681)
element  fractional position   moment (μB)
Cl       0.9530 0.6572 0.6029  +0.51

Collinear spin orders in r²SCAN, polymorph S94: the lowest 3 of 3, each against parallel spins in its own supercell (rows of the matrix on the primitive cell)
supercell    spins  above parallel (meV a primitive cell)  gap (eV)
101/010/002  ud     -0.998                                 0.72
100/011/002  ud     -0.967                                 0.76
101/011/002  ud     0.114                                  0.66

The order that is called the lowest from here on, polymorph S94
ud in 101/010/002

Heisenberg fit, E = −Σ J s·s′ over pairs of unit spins within 13.0 Å, polymorph S94: 3 orders, rms energy 0.805 meV, rms miss of an order that is left out 0.805 meV
pair   distance (Å)  pairs a cell  J (meV)         error (meV)
Cl–Cl  8.13–8.13     1             not determined
Cl–Cl  9.75–9.75     1             not determined
Cl–Cl  9.89–9.89     1             not determined

Our DFT code, HSE06, polymorph S94, the lowest order, run in supercell 101/010/002
Crystal: 72 atoms, lattice volume = 2053.970 Å³
Magnetization: 0.0000 μB (331.0000 up, 331.0000 down)
Absolute magnetization: 2.2109 μB (∫|ρ↑−ρ↓|, with the PAW one-centre terms)
E sigma→0 (E₀):  -267436.663190 eV

Our DFT code, HSE06, polymorph S94, a rival (uu in 101/010/002), run in supercell 101/010/002
Crystal: 72 atoms, lattice volume = 2053.970 Å³
Magnetization: 2.0000 μB (332.0000 up, 330.0000 down)
Absolute magnetization: 2.2279 μB (∫|ρ↑−ρ↓|, with the PAW one-centre terms)
E sigma→0 (E₀):  -267436.662486 eV


No Monte Carlo for polymorph S94, as the fit doesn't determine the couplings: it has under four orders
range of the orders' energies, a spin, over k_B (K): 12.9

The lowest order after its own relaxation in r²SCAN+D4, polymorph S94. A supercell has its own k-mesh, so this energy doesn't compare with the primitive cell's
state         atoms  volume (Å³ an atom)  space group  E (eV)         gap (eV)  moments (μB)
lowest order  72     28.527               P1           -267819.32046  0.721     Cl |m| 0.00 to 0.50



Our DFT code, the lowest of the runs with spin–orbit coupling, polymorph S94. Fully relativistic potentials give this energy a zero of its own
Magnetization: |M| = 0.0000 μB,  M = (+0.0000, +0.0000, +0.0000) μB
E sigma→0 (E₀):  -267302.713837 eV

Our DFT code, high-frequency dielectric tensor by linear response in HSE06, polymorph S94, and the hybrid's share of exact exchange
  4.017   -0.004   -0.169
 -0.004    3.688    0.074
 -0.169    0.074    3.064
3 / trace = 3 / 10.769 = 0.279
Our DFT code warned that the k-mesh looks too coarse for this response.

On the structure relaxed in r2SCAN+EpsX+D4, polymorph S94 (72 atoms, P1, 28.684 Å³ an atom). The gaps are between the points of a coarse k-mesh, and so are upper limits
method and order                E (eV)         gap (eV)  net moment (μB)  moments (μB)
r2SCAN+EpsX+D4, lowest order    -267761.06225  3.277     0.0              Cl |m| 0.00 to 0.56
r2SCAN+EpsX+D4, parallel spins  -267761.0619   3.259     2.0              Cl |m| 0.00 to 0.56
HSE06+D4, lowest order          -267452.06133  1.938     0.0              Cl |m| 0.00 to 0.54

The lowest order's own cell after that relaxation, and its moments over 0.3 μB, polymorph S94
a =   3.8697   8.9782   0.0231  (Å; length 9.777)
b = -12.5520   8.9692  -0.0460  (Å; length 15.427)
c =   5.4700  -5.2044  14.0299  (Å; length 15.933)
element  fractional position   moment (μB)
Cl       0.9412 0.3246 0.5925  +0.56
Cl       0.4411 0.8246 0.5925  -0.56
